# A search for the easiest sulfiding for F1-1: MgHg2B12O21

Its self-consistent runs, the preliminary ones and those for corrections included. Energies and band edges depend on the cutoff and k-points, and different programs and functionals share no zero
| Program | Functional | Cutoff (eV) | Cell | Å³/atom | k-points | Energy (eV) | Pressure (GPa) | Largest force (eV/Å) |
| --- | --- | --- | --- | --- | --- | --- | --- | --- |
| VASP | r2scan+rvv10 (spin) | 500 | B8Hg2O14 | 8.171 | 12 | −290.07575 |  | 0.1028 |
| VASP | r2scan+rvv10 | 600 | B8Hg2O14 | 8.094 | 8 | −290.09501 | −0.093 | 0.0245 |
| VASP | r2scan+rvv10 | 600 | B8Hg2O14 | 8.094 | 27 | −290.09735 | −0.031 | 0.0265 |
| VASP | r2scan+rvv10 (spin) | 500 | Mg2B8O14 | 7.542 | 12 | −212.39083 |  | 0.0998 |
| VASP | r2scan+rvv10 | 600 | Mg2B8O14 | 7.494 | 8 | −212.39525 | 0.073 | 0.0077 |
| VASP | r2scan+rvv10 | 600 | Mg2B8O14 | 7.494 | 27 | −212.39613 | 0.001 | 0.0077 |
| VASP | r2scan+rvv10 | 600 | S1H2 | 650.000 | 1 | −14.82476 | −0.001 | 0.0002 |
| VASP | r2scan+rvv10 | 600 | O1H2 | 650.000 | 1 | −15.06425 | −0.002 | 0.0013 |
| VASP | r2scan+rvv10 | 600 | O1H2 | 650.000 | 1 | −15.06427 | −0.002 | 0.0012 |
| VASP | r2scan+rvv10 (spin) | 500 | B6O9 | 9.215 | 12 | −134.32141 |  | 0.0608 |
| VASP | r2scan+rvv10 | 600 | B6O9 | 8.861 | 7 | −134.36670 | −0.094 | 0.0182 |
| VASP | r2scan+rvv10 | 600 | B6O9 | 8.861 | 28 | −134.36687 | −0.128 | 0.0183 |
| VASP | r2scan+rvv10 (spin) | 500 | Hg3S3 | 25.115 | 7 | −170.94647 |  | 0.0674 |
| VASP | r2scan+rvv10 | 600 | Hg3S3 | 23.962 | 7 | −170.99337 | 0.068 | 0.0018 |
| VASP | r2scan+rvv10 | 600 | Hg3S3 | 23.962 | 28 | −171.01184 | 0.075 | 0.0228 |
| VASP | r2scan+rvv10 (spin) | 500 | Mg2S2O8 | 11.054 | 14 | −95.85930 |  | 0.1079 |
| VASP | r2scan+rvv10 | 600 | Mg2S2O8 | 10.771 | 12 | −95.93502 | 0.027 | 0.0071 |
| VASP | r2scan+rvv10 | 600 | Mg2S2O8 | 10.771 | 36 | −95.93508 | −0.020 | 0.0070 |
